# Powder patterns and thermal motion: MgCu2Se3O8, polymorph S4

DFT here is VASP in r²SCAN+rVV10.

The nominal charges in MgCu2Se3O8 are Mg +2, Cu +1, Se +4 and O -2.

Conventional cell of polymorph S4 at 300 K, from DFT's static cell and the learned potential's expansion by zero-point and thermal motion together
| Space group | a (Å) | b | c | α (°) | β | γ |
| --- | --- | --- | --- | --- | --- | --- |
| P1 | 6.835 | 9.176 | 12.147 | 88.6 | 90.1 | 87.1 |

Its highest X-ray peaks from 2θ = 3.1° to 70°, simulated for a wavelength of 1.5406 Å and lines 0.12° wide, each given by the reflection that adds the most at its top, and how far the learned potential's own cell would shift that
| h k l | d (Å) | 2θ (°) | Peak's height (highest = 100) | Shift in 2θ (°) |
| --- | --- | --- | --- | --- |
| 2 0 −1 | 3.289 | 27.09 | 100 | −0.26 |
| −1 1 3 | 3.254 | 27.38 | 54 | −0.16 |
| 1 3 1 | 2.780 | 32.18 | 41 | 0.01 |
| 1 −3 0 | 2.737 | 32.69 | 58 | −0.07 |
| 1 1 −4 | 2.657 | 33.71 | 48 | −0.21 |
| 0 2 4 | 2.559 | 35.03 | 46 | −0.05 |

Mean square displacements in S4 at 300 K, in the learned potential (Å²)
| O | Mg | Cu | Se |
| --- | --- | --- | --- |
| 0.0138 | 0.0094 | 0.0169 | 0.0082 |

Limits and warnings
Texture, absorption, anomalous scattering and diffuse scattering are left out.
With the force constants interpolated between the supercell's own wave vectors, S4 has imaginary modes down to 0.23i THz, which are left out of any sum that meets them. At q = (0, −1/8, −1/8) in the conventional cell's reciprocal axes, interpolation gives 0.23i THz, and a supercell that holds that wave vector gives 0.35 THz. So that mode is an artefact of the interpolation.
For Mg in S4 43% of the rms force isn't harmonic at 600 K, so that element's motion is rough from there.
No separate long-range electric term is added to the phonons, so the splitting of longitudinal from transverse optical modes is missing at Γ and rough near it.
